# Phonons of BaZn2Au3 in DFT: BaZn3Au5

Calculated with VASP (r²SCAN+rVV10) and phonopy.

## The displacements

| Run | Atom | Displacement (Å) | Energy above the undisplaced cell (meV) | Restoring force over displacement (eV/Å²) | Electronic steps |
| --- | --- | --- | --- | --- | --- |
| 1 | Zn 1 | −0.0179 −0.0000 −0.0090 | 0.83 | 5.256 | 15 |
| 2 | Zn 1 | −0.0000 0.0168 0.0108 | 1.43 | 7.152 | 16 |
| 3 | Ba 17 | −0.0124 0.0096 −0.0124 | 0.73 | 3.199 | 13 |
| 4 | Au 25 | −0.0000 0.0168 0.0108 | 1.66 | 6.441 | 12 |
| 5 | Au 25 | −0.0179 −0.0000 −0.0090 | 1.90 | 4.843 | 16 |
| 6 | Au 33 | −0.0124 0.0096 −0.0124 | 2.12 | 6.931 | 15 |
| 7 | Zn 1 | 0.0179 0.0000 0.0090 | 1.19 | 4.815 | 14 |
| 8 | Ba 17 | 0.0124 −0.0096 0.0124 | 0.56 | 3.243 | 16 |
| 9 | Au 25 | 0.0000 −0.0168 −0.0108 | 0.94 | 6.539 | 13 |
| 10 | Au 25 | 0.0179 0.0000 0.0090 | 0.04 | 4.884 | 13 |
| 11 | Au 33 | 0.0124 −0.0096 0.0124 | 0.64 | 6.914 | 16 |
| 12 | Zn 1 | 0.0000 −0.0168 −0.0108 | 1.43 | 7.168 | 14 |

## The run that the report quotes

```
DAV:  10    -0.156782444823E+04    0.23146E-03   -0.47671E-04 18664   0.646E-01    0.882E-02
DAV:  11    -0.156782446544E+04   -0.17210E-04   -0.22897E-04 17408   0.788E-02    0.651E-02
DAV:  12    -0.156782447481E+04   -0.93659E-05   -0.21212E-05 11184   0.689E-02    0.642E-02
DAV:  13    -0.156782446535E+04    0.94548E-05   -0.12352E-05  8568   0.532E-02    0.537E-02
DAV:  14    -0.156782444769E+04    0.17659E-04   -0.59393E-05 13960   0.159E-01    0.223E-02
DAV:  15    -0.156782444870E+04   -0.10102E-05   -0.21756E-05 11272   0.529E-02    0.134E-02
DAV:  16    -0.156782444823E+04    0.47810E-06   -0.26493E-06  7880   0.124E-02
   1 F= -.15678244E+04 E0= -.15677965E+04  d E =-.558364E-01
```

```
  FREE ENERGIE OF THE ION-ELECTRON SYSTEM (eV)
  ---------------------------------------------------
  free  energy   TOTEN  =     -1567.82444823 eV

  energy  without entropy=    -1567.76861180  energy(sigma->0) =    -1567.79653001
 POSITION                                       TOTAL-FORCE (eV/Angst)
 -----------------------------------------------------------------------------------
     -3.25075      8.52736      2.74320        -0.006885      0.003969     -0.008568
     -3.25075      8.52736     -2.74320        -0.009495      0.000210     -0.001061
     -8.71604      4.26368     -2.74320        -0.009409      0.000322     -0.001185
     -8.71604     12.79103     -2.74320        -0.009223      0.000622     -0.000456
     -7.67985      8.52736     -8.22959         0.043609     -0.009644      0.021426
     -7.67985      8.52736     -2.74320         0.009625     -0.000211      0.001618
     -2.21455     12.79103     -2.74320         0.010320      0.000655      0.002716
     -2.21455      4.26368     -2.74320         0.009542     -0.000061      0.000894
     -3.25075      8.52736     -0.00000        -0.009683     -0.000749     -0.000192
     -3.25075      8.52736     -5.48640         0.019272      0.010386      0.017245
     -8.71604      4.26368     -5.48640        -0.009158     -0.000273     -0.001064
     -8.71604     12.79103     -5.48640        -0.009420     -0.000520     -0.000806
     -7.67985      8.52736      0.00000         0.009779     -0.000260      0.001221
     -7.67985      8.52736     -5.48640         0.020330     -0.003107     -0.009993
     -2.21455      4.26368     -0.00000         0.009502     -0.000023      0.001125
     -2.21455     12.79103      0.00000         0.010258      0.000747      0.000061
     -5.46530      2.76228     -1.37160        -0.001159     -0.014603     -0.001180
     -5.46530     11.28964     -1.37160        -0.000210     -0.004060      0.000286
     -0.00000      7.02596      4.11480         0.000288     -0.004281      0.000066
     -0.00000      7.02596     -1.37160         0.000228     -0.004760      0.000030
     -5.46530     14.29243     -4.11480        -0.001028      0.007472      0.002592
     -5.46530      5.76507     -4.11480        -0.000955     -0.003958      0.009665
     -0.00000     10.02875     -4.11480        -0.000522      0.004691     -0.000468
     -0.00000     10.02875      1.37160         0.000642      0.004783      0.000074
     -7.56199      6.11338     -6.85799         0.058791     -0.007714     -0.002807
     -7.56199      6.11338     -1.37160         0.049124     -0.020670      0.000356
     -2.09669     10.37705     -1.37160         0.049318     -0.021626      0.000693
     -2.09669      1.84970     -1.37160         0.049925     -0.021129      0.000624
     -3.36861     14.64073     -1.37160        -0.011444     -0.064448     -0.002995
     -3.36861      6.11338     -1.37160        -0.049894     -0.021415      0.000260
     -8.83390     10.37705     -6.85800        -0.045911     -0.022944      0.000503
     -8.83390     10.37705     -1.37160        -0.048753     -0.021549      0.000492
     -5.45293      7.92368     -6.84558        -0.126694     -0.024410     -0.058420
     -5.46530      7.93332     -1.37160         0.000233     -0.074261     -0.001379
     -0.00000     12.19700     -1.37160         0.000150     -0.076643      0.000216
     -0.00000      3.66965     -1.37160        -0.000204     -0.074674      0.000068
     -5.46530      9.12139      1.37160        -0.002327      0.068303      0.016729
     -5.46530      9.12139     -4.11480        -0.002803      0.078531      0.009407
     -0.00000      4.85771      1.37160         0.000377      0.073858     -0.000599
     -0.00000     13.38507      1.37160         0.000312      0.073929     -0.000448
     -7.56199      2.41398     -4.11480         0.050290      0.020319      0.000867
     -7.56199     10.94134     -4.11480         0.048646      0.021441     -0.000125
     -2.09669      6.67766      1.37160         0.050012      0.021863     -0.000571
     -2.09669      6.67766     -4.11480         0.050898      0.022198      0.001361
     -3.36861     10.94134      1.37160        -0.050265      0.020692      0.000509
     -3.36861     10.94134     -4.11480        -0.048940      0.021389      0.000117
     -8.83390      6.67766     -4.11480        -0.048887      0.021237      0.000447
     -8.83390     15.20501     -4.11480        -0.048203      0.020375      0.000646
 -----------------------------------------------------------------------------------
    total drift:                                0.000021      0.000076     -0.000111
```

## Frequencies at the wave vectors that the supercell holds, in THz

(0.000, 0.500, 0.500): 0.60 1.25 1.35 1.38 1.58 1.63 1.64 1.66 1.75 1.79 2.18 2.22 2.32 2.32 2.44 2.47 2.49 2.65 2.65 2.81 2.82 3.03 3.26 3.29 3.39 3.45 4.26 4.61 4.75 4.84 4.91 5.23 5.36 5.37 6.19 6.24

(0.500, 0.000, 0.500): 1.21 1.21 1.35 1.35 1.55 1.55 1.61 1.61 1.66 1.66 1.91 1.91 2.05 2.05 2.39 2.39 2.57 2.57 2.77 2.77 3.06 3.06 3.26 3.26 4.22 4.22 4.32 4.32 4.65 4.65 5.02 5.02 5.67 5.67 5.72 5.72

Further known sources of error: the electrons' incomplete convergence.
